# A search for the first reaction for S192: CaSm5Po4P3

Its self-consistent runs, the preliminary ones and those for corrections included. Energies and band edges depend on the cutoff and k-points, and different programs and functionals share no zero. More runs aren't shown, and the results use them
| Program | Functional | Cutoff (eV) | Cell | Å³/atom | k-points | Energy (eV) | Pressure (GPa) | Largest force (eV/Å) |
| --- | --- | --- | --- | --- | --- | --- | --- | --- |
| VASP | r2scan+rvv10 | 600 | O1H2 | 650.000 | 1 | −15.06425 | −0.002 | 0.0013 |
| VASP | r2scan+rvv10 | 600 | O1H2 | 650.000 | 1 | −15.06426 | −0.002 | 0.0012 |
| VASP | r2scan+rvv10 (spin) | 500 | H24O12 | 7.553 | 6 | −189.25167 |  | 0.1471 |
| VASP | r2scan+rvv10 | 600 | H24O12 | 7.623 | 6 | −189.36414 | 0.038 | 0.0126 |
| VASP | r2scan+rvv10 | 600 | H24O12 | 7.623 | 16 | −189.36403 | −0.232 | 0.0126 |
| VASP | r2scan+rvv10 (spin) | 500 | H24O12 | 7.799 | 6 | −189.14530 |  | 0.1302 |
| VASP | r2scan+rvv10 | 600 | H24O12 | 7.701 | 6 | −189.29033 | 0.054 | 0.0072 |
| VASP | r2scan+rvv10 | 600 | H24O12 | 7.701 | 18 | −189.29000 | −0.189 | 0.0077 |
| VASP | r2scan+rvv10 (spin) | 500 | H8O4 | 6.227 | 12 | −63.04217 |  | 0.1829 |
| VASP | r2scan+rvv10 | 600 | H8O4 | 6.065 | 12 | −63.09342 | 0.128 | 0.0228 |
| VASP | r2scan+rvv10 | 600 | H8O4 | 6.065 | 40 | −63.09322 | −0.156 | 0.0229 |
